# The linear electro-optic effect: Na5Zn3CuSi3Se3Cl18, polymorph F1

The nominal charges in Na5Zn3CuSi3Se3Cl18 are Na +1, Zn +2, Cu +1, Si +4, Se -2 and Cl -1.

The state of this polymorph that was run is F1-1.

The modes are from r²SCAN+rVV10, and the response to a field from r²SCAN, in our DFT code.

A field changes the inverse of ε∞ by r times the field, which is the linear electro-optic effect. In a field too fast for the crystal to change its shape, r has two parts. The electrons' is −4d/n⁴ along a principal axis, from the second-harmonic tensor d that was calculated with the piezoelectricity. In pm/V, with the light's pairs xx, yy, zz, yz, xz and xy as rows and the field along x, y and z as columns, it is:

```
-0.023   0.011   0.130
-0.199   0.370   0.052
 0.107  -0.188  -0.037
-0.102   0.058  -0.185
 0.133  -0.104   0.104
 0.015  -0.192  -0.099
```

The ions' part comes from modes that both carry a dipole p and have a Raman tensor R. A field E moves the mode by p·E/ω², which changes ε∞ by 4πR/V times that. The dipoles and tensors are those calculated for the infrared and Raman spectra. Each mode gives the following to r₃₃, the largest entry of the whole, and to its own largest entry, in pm/V:

| cm⁻¹ | Symmetry | Size of p (e/√amu) | Size of R (Å²/√amu) | To r₃₃ | Its largest |
| --- | --- | --- | --- | --- | --- |
| 25.2 | A | 0.0770 | 0.087 | -0.0480 | 0.3335 |
| 29.9 | A | 0.0336 | 0.205 | -0.1729 | 0.2147 |
| 32.6 | A | 0.0297 | 0.112 | -0.0479 | 0.0806 |
| 38.4 | A | 0.0609 | 0.236 | -0.0851 | 0.2815 |
| 39.7 | A | 0.0590 | 0.197 | -0.1528 | 0.2038 |
| 41.9 | A | 0.0583 | 0.175 | -0.0554 | 0.1033 |
| 45.0 | A | 0.0770 | 0.177 | -0.0427 | 0.1471 |
| 45.3 | A | 0.0734 | 0.212 | 0.0034 | 0.1534 |
| 48.0 | A | 0.0327 | 0.398 | -0.0418 | 0.1412 |
| 49.7 | A | 0.0677 | 0.256 | -0.0240 | 0.1640 |
| 52.1 | A | 0.0859 | 0.315 | -0.0777 | 0.1887 |
| 54.5 | A | 0.0199 | 0.256 | 0.0013 | 0.0480 |
| 57.6 | A | 0.1020 | 0.214 | 0.0028 | 0.2130 |
| 59.5 | A | 0.0675 | 0.333 | 0.0031 | 0.2558 |
| 62.0 | A | 0.1102 | 0.345 | -0.1854 | 0.2106 |
| 64.7 | A | 0.0640 | 0.226 | -0.0190 | 0.0912 |
| 65.7 | A | 0.0615 | 0.265 | -0.0226 | 0.0906 |
| 65.9 | A | 0.0772 | 0.262 | -0.0111 | 0.1325 |
| 69.0 | A | 0.0401 | 0.193 | -0.0001 | 0.0575 |
| 73.2 | A | 0.0333 | 0.311 | 0.0051 | 0.0540 |
| 74.8 | A | 0.0399 | 0.316 | -0.0205 | 0.0484 |
| 76.2 | A | 0.0746 | 0.392 | -0.0703 | 0.1213 |
| 79.8 | A | 0.0889 | 0.366 | -0.0265 | 0.1760 |
| 82.4 | A | 0.1817 | 0.251 | -0.0018 | 0.1182 |
| 84.2 | A | 0.0602 | 0.619 | 0.0202 | 0.1579 |
| 86.6 | A | 0.0489 | 0.256 | 0.0002 | 0.0475 |
| 87.2 | A | 0.0349 | 0.550 | -0.0446 | 0.0522 |
| 91.4 | A | 0.0771 | 0.321 | -0.0061 | 0.0618 |
| 94.1 | A | 0.0657 | 0.470 | 0.0326 | 0.0649 |
| 100.7 | A | 0.1380 | 0.377 | 0.0019 | 0.1532 |
| 102.6 | A | 0.2348 | 0.479 | 0.1096 | 0.1870 |
| 103.4 | A | 0.1402 | 0.254 | 0.0946 | 0.0946 |
| 109.2 | A | 0.1468 | 0.342 | 0.0022 | 0.0906 |
| 111.1 | A | 0.0770 | 0.457 | -0.0113 | 0.0769 |
| 112.8 | A | 0.0379 | 0.521 | -0.0003 | 0.0316 |
| 115.0 | A | 0.2261 | 0.669 | -0.3263 | 0.3277 |
| 119.5 | A | 0.1247 | 0.548 | 0.0014 | 0.0726 |
| 121.3 | A | 0.2362 | 0.554 | 0.0287 | 0.2066 |
| 122.4 | A | 0.0767 | 0.731 | 0.0000 | 0.0917 |
| 126.6 | A | 0.0528 | 0.527 | 0.0108 | 0.0359 |
| 130.7 | A | 0.1158 | 0.443 | 0.0012 | 0.0540 |
| 131.5 | A | 0.0914 | 0.702 | 0.0119 | 0.1108 |
| 133.4 | A | 0.0745 | 0.688 | 0.0258 | 0.0576 |
| 134.1 | A | 0.0813 | 0.398 | -0.0251 | 0.0350 |
| 138.0 | A | 0.0561 | 0.795 | -0.0001 | 0.0656 |
| 139.9 | A | 0.2284 | 0.549 | 0.0157 | 0.1385 |
| 141.9 | A | 0.1457 | 0.430 | 0.0138 | 0.0749 |
| 146.6 | A | 0.1575 | 0.575 | 0.0126 | 0.1000 |
| 150.1 | A | 0.1420 | 0.831 | -0.0156 | 0.0917 |
| 154.6 | A | 0.1646 | 0.439 | 0.0086 | 0.0796 |
| 157.2 | A | 0.3611 | 0.578 | -0.1651 | 0.2194 |
| 159.0 | A | 0.2821 | 0.624 | 0.1030 | 0.1986 |
| 161.4 | A | 0.0515 | 0.873 | -0.0292 | 0.0427 |
| 164.6 | A | 0.1800 | 0.828 | 0.0190 | 0.1182 |
| 169.7 | A | 0.2803 | 0.399 | -0.0028 | 0.0841 |
| 174.2 | A | 0.1006 | 0.548 | -0.0133 | 0.0378 |
| 180.2 | A | 0.1577 | 0.651 | 0.0076 | 0.0854 |
| 185.1 | A | 0.1829 | 0.869 | 0.0195 | 0.1227 |
| 190.7 | A | 0.1606 | 0.854 | 0.0209 | 0.0761 |
| 191.2 | A | 0.3187 | 0.444 | 0.0617 | 0.1275 |
| 192.7 | A | 0.0611 | 0.760 | -0.0054 | 0.0421 |
| 196.1 | A | 0.3010 | 0.892 | -0.1148 | 0.1479 |
| 197.4 | A | 0.1195 | 0.813 | 0.0304 | 0.0691 |
| 199.4 | A | 0.0747 | 1.225 | 0.0221 | 0.0346 |
| 199.9 | A | 0.1629 | 0.890 | 0.0527 | 0.0620 |
| 206.7 | A | 0.1591 | 0.643 | 0.0029 | 0.0727 |
| 208.3 | A | 0.0818 | 0.965 | -0.0225 | 0.0275 |
| 209.2 | A | 0.3095 | 0.992 | 0.1493 | 0.1493 |
| 216.9 | A | 0.2358 | 1.065 | 0.0886 | 0.1478 |
| 222.7 | A | 0.1553 | 1.281 | 0.0556 | 0.0980 |
| 224.9 | A | 0.1548 | 0.923 | -0.0173 | 0.0604 |
| 226.6 | A | 0.3800 | 0.504 | -0.0265 | 0.1087 |
| 230.4 | A | 0.0746 | 1.137 | -0.0154 | 0.0392 |
| 236.6 | A | 0.3025 | 0.272 | -0.0106 | 0.0293 |
| 243.0 | A | 0.2909 | 0.442 | -0.0246 | 0.0414 |
| 255.8 | A | 0.3530 | 1.004 | -0.1811 | 0.1811 |
| 257.2 | A | 0.2499 | 0.971 | 0.0397 | 0.0710 |
| 261.8 | A | 0.2678 | 0.628 | 0.0039 | 0.0876 |
| 270.9 | A | 0.2730 | 1.724 | -0.1007 | 0.1518 |
| 273.0 | A | 0.2999 | 1.206 | 0.0217 | 0.1470 |
| 282.5 | A | 0.3222 | 0.683 | -0.0023 | 0.1099 |
| 292.5 | A | 0.3367 | 1.148 | 0.1295 | 0.1295 |
| 294.5 | A | 0.2431 | 0.439 | -0.0009 | 0.0385 |
| 308.8 | A | 0.3596 | 1.289 | 0.0152 | 0.1444 |
| 341.6 | A | 0.0743 | 2.800 | 0.0209 | 0.0343 |
| 347.5 | A | 0.1083 | 2.826 | -0.0196 | 0.0741 |
| 352.6 | A | 0.0753 | 3.077 | 0.0075 | 0.0532 |
| 510.5 | A | 0.6103 | 0.849 | 0.0052 | 0.0315 |
| 523.9 | A | 0.8114 | 0.483 | -0.0146 | 0.0422 |
| 530.0 | A | 0.5205 | 0.801 | -0.0046 | 0.0359 |
| 536.6 | A | 0.2846 | 1.004 | 0.0046 | 0.0285 |
| 548.1 | A | 0.5784 | 0.837 | -0.0423 | 0.0423 |
| 554.8 | A | 0.5390 | 0.866 | 0.0012 | 0.0337 |
| 562.4 | A | 0.4689 | 0.901 | 0.0084 | 0.0428 |
| 578.7 | A | 0.6771 | 1.061 | -0.0010 | 0.0463 |
| 585.4 | A | 0.1871 | 0.959 | -0.0007 | 0.0116 |

Together with the electrons' part, the tensor at zero strain is:

```
-0.142   0.408  -0.003
-0.159   1.075  -0.255
 0.090  -0.473  -1.088
-0.415   0.381  -0.190
 0.131  -0.009  -0.112
 0.151  -0.522  -0.097
```

So r₃₃ is -0.037 from the electrons plus -1.052 from the ions, or -1.088 pm/V. The estimate for d gives an error of 0.002, an error of 0.0892 Å² in each atom's Raman slopes 0.072, the tests of the frequencies 0.008 and the error of ε∞ 0.003, which is 0.072 in quadrature. A slow field also strains the crystal, which adds a part that isn't included. The light's frequency is taken as zero.

The error bars are numerical, and rounded up. They leave out the functional's own error, which is usually the larger, and all effects of temperature.
